# Phonons of F1-1 in DFT: V3Sn5ClO12

Calculated with VASP (r²SCAN+rVV10) and phonopy.

## The displacements

| Run | Atom | Displacement (Å) | Energy above the undisplaced cell (meV) | Restoring force over displacement (eV/Å²) | Electronic steps |
| --- | --- | --- | --- | --- | --- |
| 1 | O 1 | 0.0200 −0.0000 −0.0000 | 1.88 | 10.591 | 33 |
| 2 | O 1 | 0.0080 0.0183 −0.0000 | 1.95 | 10.020 | 40 |
| 3 | O 1 | 0.0060 0.0039 0.0187 | 4.15 | 20.421 | 32 |
| 4 | O 2 | 0.0200 −0.0000 −0.0000 | 2.58 | 10.846 | 37 |
| 5 | O 2 | 0.0080 0.0183 −0.0000 | 2.67 | 10.312 | 32 |
| 6 | O 2 | 0.0060 0.0039 0.0187 | 3.40 | 12.833 | 37 |
| 7 | O 3 | 0.0200 −0.0000 −0.0000 | 2.86 | 15.973 | 34 |
| 8 | O 3 | 0.0080 0.0183 −0.0000 | 3.67 | 20.048 | 44 |
| 9 | O 3 | 0.0060 0.0039 0.0187 | 1.23 | 5.958 | 35 |
| 10 | O 4 | 0.0200 −0.0000 −0.0000 | 2.71 | 14.460 | 35 |
| 11 | O 4 | 0.0080 0.0183 −0.0000 | 2.72 | 13.847 | 35 |
| 12 | O 4 | 0.0060 0.0039 0.0187 | 1.98 | 10.394 | 34 |
| 13 | O 5 | 0.0200 −0.0000 −0.0000 | 2.41 | 13.049 | 38 |
| 14 | O 5 | 0.0080 0.0183 −0.0000 | 2.37 | 12.933 | 40 |
| 15 | O 5 | 0.0060 0.0039 0.0187 | 2.19 | 11.207 | 35 |
| 16 | O 6 | 0.0200 −0.0000 −0.0000 | 3.20 | 13.621 | 33 |
| 17 | O 6 | 0.0080 0.0183 −0.0000 | 3.24 | 13.644 | 34 |
| 18 | O 6 | 0.0060 0.0039 0.0187 | 0.96 | 6.409 | 33 |
| 19 | O 7 | 0.0200 −0.0000 −0.0000 | 1.86 | 10.144 | 35 |
| 20 | O 7 | 0.0080 0.0183 −0.0000 | 2.06 | 11.115 | 39 |
| 21 | O 7 | 0.0060 0.0039 0.0187 | 4.05 | 20.450 | 35 |
| 22 | O 8 | 0.0200 −0.0000 −0.0000 | 2.35 | 13.049 | 34 |
| 23 | O 8 | 0.0080 0.0183 −0.0000 | 2.30 | 13.043 | 37 |
| 24 | O 8 | 0.0060 0.0039 0.0187 | 1.48 | 6.288 | 38 |
| 25 | O 9 | 0.0200 −0.0000 −0.0000 | 3.47 | 15.247 | 37 |
| 26 | O 9 | 0.0080 0.0183 −0.0000 | 4.00 | 17.535 | 36 |
| 27 | O 9 | 0.0060 0.0039 0.0187 | 1.26 | 6.323 | 40 |
| 28 | O 10 | 0.0200 −0.0000 −0.0000 | 1.69 | 8.317 | 36 |
| 29 | O 10 | 0.0080 0.0183 −0.0000 | 1.68 | 7.870 | 35 |
| 30 | O 10 | 0.0060 0.0039 0.0187 | 3.81 | 19.058 | 40 |
| 31 | O 11 | 0.0200 −0.0000 −0.0000 | 2.15 | 11.369 | 33 |
| 32 | O 11 | 0.0080 0.0183 −0.0000 | 2.50 | 12.777 | 35 |
| 33 | O 11 | 0.0060 0.0039 0.0187 | 2.31 | 11.725 | 32 |
| 34 | O 12 | 0.0200 −0.0000 −0.0000 | 2.61 | 12.793 | 31 |
| 35 | O 12 | 0.0080 0.0183 −0.0000 | 2.56 | 12.784 | 33 |
| 36 | O 12 | 0.0060 0.0039 0.0187 | 3.55 | 18.056 | 32 |
| 37 | O 13 | 0.0200 −0.0000 −0.0000 | 1.77 | 9.556 | 35 |
| 38 | O 13 | 0.0080 0.0183 −0.0000 | 1.76 | 9.576 | 47 |
| 39 | O 13 | 0.0060 0.0039 0.0187 | 2.70 | 14.738 | 33 |
| 40 | O 14 | 0.0200 −0.0000 −0.0000 | 2.11 | 9.160 | 32 |
| 41 | O 14 | 0.0080 0.0183 −0.0000 | 2.12 | 9.205 | 34 |
| 42 | O 14 | 0.0060 0.0039 0.0187 | 2.82 | 10.995 | 47 |
| 43 | O 15 | 0.0200 −0.0000 −0.0000 | 3.14 | 17.137 | 33 |
| 44 | O 15 | 0.0080 0.0183 −0.0000 | 3.17 | 17.151 | 33 |
| 45 | O 15 | 0.0060 0.0039 0.0187 | 1.30 | 5.931 | 34 |
| 46 | O 16 | 0.0200 −0.0000 −0.0000 | 2.43 | 12.208 | 33 |
| 47 | O 16 | 0.0080 0.0183 −0.0000 | 2.44 | 12.227 | 34 |
| 48 | O 16 | 0.0060 0.0039 0.0187 | 2.22 | 11.854 | 32 |
| 49 | O 17 | 0.0200 −0.0000 −0.0000 | 2.41 | 12.732 | 36 |
| 51 | O 17 | 0.0060 0.0039 0.0187 | 1.80 | 11.276 | 31 |
| 52 | O 18 | 0.0200 −0.0000 −0.0000 | 3.50 | 17.764 | 32 |
| 53 | O 18 | 0.0080 0.0183 −0.0000 | 2.50 | 13.197 | 32 |
| 54 | O 18 | 0.0060 0.0039 0.0187 | 1.31 | 7.227 | 36 |
| 55 | O 19 | 0.0200 −0.0000 −0.0000 | 1.66 | 8.692 | 33 |
| 57 | O 19 | 0.0060 0.0039 0.0187 | 3.23 | 16.844 | 42 |
| 58 | O 20 | 0.0200 −0.0000 −0.0000 | 2.01 | 10.887 | 40 |
| 59 | O 20 | 0.0080 0.0183 −0.0000 | 2.67 | 13.887 | 39 |
| 60 | O 20 | 0.0060 0.0039 0.0187 | 1.53 | 6.281 | 42 |
| 61 | O 21 | 0.0200 −0.0000 −0.0000 | 3.99 | 17.508 | 33 |
| 62 | O 21 | 0.0080 0.0183 −0.0000 | 3.45 | 15.205 | 46 |
| 63 | O 21 | 0.0060 0.0039 0.0187 | 1.21 | 6.342 | 32 |
| 64 | O 22 | 0.0200 −0.0000 −0.0000 | 1.68 | 7.885 | 34 |
| 65 | O 22 | 0.0080 0.0183 −0.0000 | 1.67 | 8.298 | 37 |
| 66 | O 22 | 0.0060 0.0039 0.0187 | 3.77 | 19.043 | 38 |
| 67 | O 23 | 0.0200 −0.0000 −0.0000 | 2.51 | 12.779 | 40 |
| 68 | O 23 | 0.0080 0.0183 −0.0000 | 2.16 | 11.347 | 39 |
| 69 | O 23 | 0.0060 0.0039 0.0187 | 2.36 | 11.746 | 33 |
| 70 | O 24 | 0.0200 −0.0000 −0.0000 | 2.21 | 9.404 | 33 |
| 71 | O 24 | 0.0080 0.0183 −0.0000 | 2.96 | 14.440 | 34 |
| 72 | O 24 | 0.0060 0.0039 0.0187 | 4.70 | 21.896 | 39 |
| 73 | O 25 | 0.0200 −0.0000 −0.0000 | 1.94 | 10.011 | 34 |
| 74 | O 25 | 0.0080 0.0183 −0.0000 | 1.89 | 10.628 | 34 |
| 75 | O 25 | 0.0060 0.0039 0.0187 | 4.14 | 20.409 | 35 |
| 76 | O 26 | 0.0200 −0.0000 −0.0000 | 2.60 | 10.364 | 34 |
| 77 | O 26 | 0.0080 0.0183 −0.0000 | 2.54 | 10.759 | 33 |
| 78 | O 26 | 0.0060 0.0039 0.0187 | 3.35 | 12.863 | 35 |
| 79 | O 27 | 0.0200 −0.0000 −0.0000 | 3.66 | 20.028 | 37 |
| 80 | O 27 | 0.0080 0.0183 −0.0000 | 2.83 | 15.938 | 40 |
| 81 | O 27 | 0.0060 0.0039 0.0187 | 1.24 | 6.012 | 34 |
| 82 | O 28 | 0.0200 −0.0000 −0.0000 | 2.71 | 13.867 | 34 |
| 83 | O 28 | 0.0080 0.0183 −0.0000 | 2.69 | 14.460 | 32 |
| 84 | O 28 | 0.0060 0.0039 0.0187 | 1.96 | 10.382 | 33 |
| 85 | O 29 | 0.0200 −0.0000 −0.0000 | 1.35 | 9.468 | 34 |
| 86 | O 29 | 0.0080 0.0183 −0.0000 | 2.51 | 12.790 | 33 |
| 87 | O 29 | 0.0060 0.0039 0.0187 | 1.84 | 11.287 | 38 |
| 88 | O 30 | 0.0200 −0.0000 −0.0000 | 2.47 | 13.183 | 33 |
| 89 | O 30 | 0.0080 0.0183 −0.0000 | 3.50 | 17.804 | 38 |
| 90 | O 30 | 0.0060 0.0039 0.0187 | 1.29 | 7.238 | 32 |
| 91 | O 31 | 0.0200 −0.0000 −0.0000 | 2.10 | 11.288 | 53 |
| 92 | O 31 | 0.0080 0.0183 −0.0000 | 1.65 | 9.903 | 37 |
| 93 | O 31 | 0.0060 0.0039 0.0187 | 3.92 | 20.530 | 33 |
| 94 | O 32 | 0.0200 −0.0000 −0.0000 | 2.70 | 13.874 | 32 |
| 95 | O 32 | 0.0080 0.0183 −0.0000 | 2.04 | 10.856 | 31 |
| 96 | O 32 | 0.0060 0.0039 0.0187 | 1.59 | 6.335 | 35 |
| 97 | O 33 | 0.0200 −0.0000 −0.0000 | 3.22 | 14.141 | 33 |
| 98 | O 33 | 0.0080 0.0183 −0.0000 | 3.25 | 14.095 | 38 |
| 99 | O 33 | 0.0060 0.0039 0.0187 | 1.26 | 6.433 | 33 |
| 100 | O 34 | 0.0200 −0.0000 −0.0000 | 1.55 | 6.808 | 33 |
| 101 | O 34 | 0.0080 0.0183 −0.0000 | 1.56 | 6.836 | 35 |
| 102 | O 34 | 0.0060 0.0039 0.0187 | 3.20 | 16.821 | 35 |
| 103 | O 35 | 0.0200 −0.0000 −0.0000 | 2.96 | 12.537 | 37 |
| 104 | O 35 | 0.0080 0.0183 −0.0000 | 2.99 | 12.521 | 34 |
| 105 | O 35 | 0.0060 0.0039 0.0187 | 3.35 | 13.182 | 37 |
| 106 | O 36 | 0.0200 −0.0000 −0.0000 | 2.93 | 14.447 | 37 |
| 107 | O 36 | 0.0080 0.0183 −0.0000 | 2.30 | 9.387 | 34 |
| 108 | O 36 | 0.0060 0.0039 0.0187 | 4.76 | 21.949 | 33 |
| 109 | Cl 37 | 0.0200 −0.0000 −0.0000 | 1.51 | 7.564 | 33 |
| 110 | Cl 37 | 0.0080 0.0183 −0.0000 | 1.50 | 7.592 | 49 |
| 111 | Cl 37 | 0.0060 0.0039 0.0187 | 0.90 | 4.448 | 33 |
| 112 | Cl 38 | 0.0200 −0.0000 −0.0000 | 1.49 | 7.017 | 40 |
| 113 | Cl 38 | 0.0080 0.0183 −0.0000 | 1.49 | 7.010 | 35 |
| 114 | Cl 38 | 0.0060 0.0039 0.0187 | 0.95 | 4.178 | 41 |
| 115 | Cl 39 | 0.0200 −0.0000 −0.0000 | 1.47 | 7.011 | 36 |
| 116 | Cl 39 | 0.0080 0.0183 −0.0000 | 1.50 | 7.003 | 40 |
| 117 | Cl 39 | 0.0060 0.0039 0.0187 | 0.94 | 4.169 | 33 |
| 118 | V 40 | 0.0200 −0.0000 −0.0000 | 4.06 | 19.651 | 36 |
| 119 | V 40 | 0.0080 0.0183 −0.0000 | 4.09 | 19.764 | 35 |
| 120 | V 40 | 0.0060 0.0039 0.0187 | 4.45 | 22.775 | 32 |
| 121 | V 41 | 0.0200 −0.0000 −0.0000 | 3.65 | 19.110 | 41 |
| 122 | V 41 | 0.0080 0.0183 −0.0000 | 3.74 | 19.164 | 52 |
| 123 | V 41 | 0.0060 0.0039 0.0187 | 2.27 | 16.381 | 32 |
| 124 | V 42 | 0.0200 −0.0000 −0.0000 | 3.59 | 18.101 | 32 |
| 125 | V 42 | 0.0080 0.0183 −0.0000 | 3.58 | 18.109 | 40 |
| 127 | V 43 | 0.0200 −0.0000 −0.0000 | 4.33 | 19.754 | 38 |
| 128 | V 43 | 0.0080 0.0183 −0.0000 | 4.25 | 19.831 | 36 |
| 129 | V 43 | 0.0060 0.0039 0.0187 | 3.83 | 15.969 | 31 |
| 130 | V 44 | 0.0200 −0.0000 −0.0000 | 3.29 | 17.513 | 37 |
| 131 | V 44 | 0.0080 0.0183 −0.0000 | 3.63 | 18.090 | 35 |
| 132 | V 44 | 0.0060 0.0039 0.0187 | 2.33 | 12.851 | 36 |
| 135 | V 45 | 0.0060 0.0039 0.0187 | 2.06 | 13.892 | 40 |
| 136 | V 46 | 0.0200 −0.0000 −0.0000 | 4.26 | 22.108 | 43 |
| 137 | V 46 | 0.0080 0.0183 −0.0000 | 4.26 | 22.055 | 37 |
| 138 | V 46 | 0.0060 0.0039 0.0187 | 4.96 | 23.129 | 53 |
| 139 | V 47 | 0.0200 −0.0000 −0.0000 | 3.62 | 18.052 | 34 |
| 140 | V 47 | 0.0080 0.0183 −0.0000 | 3.27 | 17.443 | 33 |
| 142 | V 48 | 0.0200 −0.0000 −0.0000 | 2.93 | 15.939 | 36 |
| 143 | V 48 | 0.0080 0.0183 −0.0000 | 3.22 | 17.696 | 36 |
| 144 | V 48 | 0.0060 0.0039 0.0187 | 2.02 | 13.930 | 33 |
| 145 | Sn 49 | 0.0200 −0.0000 −0.0000 | 5.04 | 25.949 | 31 |
| 146 | Sn 49 | 0.0080 0.0183 −0.0000 | 5.38 | 26.486 | 35 |
| 147 | Sn 49 | 0.0060 0.0039 0.0187 | 3.84 | 18.828 | 34 |
| 148 | Sn 50 | 0.0200 −0.0000 −0.0000 | 1.88 | 9.791 | 32 |
| 149 | Sn 50 | 0.0080 0.0183 −0.0000 | 1.77 | 9.400 | 32 |
| 150 | Sn 50 | 0.0060 0.0039 0.0187 | 0.93 | 3.914 | 38 |
| 151 | Sn 51 | 0.0200 −0.0000 −0.0000 | 4.08 | 20.951 | 35 |
| 152 | Sn 51 | 0.0080 0.0183 −0.0000 | 4.08 | 20.912 | 38 |
| 153 | Sn 51 | 0.0060 0.0039 0.0187 | 3.33 | 16.967 | 33 |
| 154 | Sn 52 | 0.0200 −0.0000 −0.0000 | 4.61 | 23.309 | 42 |
| 155 | Sn 52 | 0.0080 0.0183 −0.0000 | 4.52 | 23.379 | 33 |
| 156 | Sn 52 | 0.0060 0.0039 0.0187 | 5.44 | 25.373 | 34 |
| 157 | Sn 53 | 0.0200 −0.0000 −0.0000 | 2.18 | 10.373 | 34 |
| 160 | Sn 54 | 0.0200 −0.0000 −0.0000 | 1.74 | 9.394 | 42 |
| 161 | Sn 54 | 0.0080 0.0183 −0.0000 | 1.85 | 9.807 | 33 |
| 162 | Sn 54 | 0.0060 0.0039 0.0187 | 0.88 | 3.853 | 32 |
| 163 | Sn 55 | 0.0200 −0.0000 −0.0000 | 4.80 | 23.217 | 35 |
| 164 | Sn 55 | 0.0080 0.0183 −0.0000 | 4.96 | 24.376 | 34 |
| 165 | Sn 55 | 0.0060 0.0039 0.0187 | 4.38 | 23.074 | 32 |
| 166 | Sn 56 | 0.0200 −0.0000 −0.0000 | 1.96 | 9.583 | 40 |
| 167 | Sn 56 | 0.0080 0.0183 −0.0000 | 1.95 | 9.555 | 38 |
| 168 | Sn 56 | 0.0060 0.0039 0.0187 | 0.57 | 4.070 | 37 |
| 169 | Sn 57 | 0.0200 −0.0000 −0.0000 | 4.38 | 21.092 | 34 |
| 171 | Sn 57 | 0.0060 0.0039 0.0187 | 2.97 | 14.518 | 35 |
| 172 | Sn 58 | 0.0200 −0.0000 −0.0000 | 5.43 | 26.507 | 32 |
| 173 | Sn 58 | 0.0080 0.0183 −0.0000 | 5.09 | 25.940 | 32 |
| 174 | Sn 58 | 0.0060 0.0039 0.0187 | 3.96 | 18.805 | 35 |
| 175 | Sn 59 | 0.0200 −0.0000 −0.0000 | 1.31 | 7.390 | 33 |
| 176 | Sn 59 | 0.0080 0.0183 −0.0000 | 1.33 | 7.418 | 35 |
| 177 | Sn 59 | 0.0060 0.0039 0.0187 | 0.85 | 3.972 | 41 |
| 178 | Sn 60 | 0.0200 −0.0000 −0.0000 | 4.93 | 24.238 | 34 |
| 179 | Sn 60 | 0.0080 0.0183 −0.0000 | 4.78 | 23.347 | 33 |
| 180 | Sn 60 | 0.0060 0.0039 0.0187 | 4.21 | 23.186 | 37 |
| 182 | Sn 61 | 0.0080 0.0183 −0.0000 | 4.54 | 23.230 | 37 |
| 183 | Sn 61 | 0.0060 0.0039 0.0187 | 5.29 | 25.662 | 34 |
| 184 | Sn 62 | 0.0200 −0.0000 −0.0000 | 2.22 | 10.530 | 38 |
| 185 | Sn 62 | 0.0080 0.0183 −0.0000 | 2.19 | 10.290 | 31 |
| 186 | Sn 62 | 0.0060 0.0039 0.0187 | 0.87 | 5.512 | 33 |
| 187 | Sn 63 | 0.0200 −0.0000 −0.0000 | 4.23 | 21.130 | 34 |
| 188 | Sn 63 | 0.0080 0.0183 −0.0000 | 4.37 | 20.990 | 36 |
| 189 | Sn 63 | 0.0060 0.0039 0.0187 | 2.98 | 14.479 | 43 |
| 190 | O 1 | −0.0200 0.0000 0.0000 | 2.28 | 10.179 | 34 |
| 191 | O 1 | −0.0080 −0.0183 0.0000 | 2.00 | 9.783 | 43 |
| 192 | O 1 | −0.0060 −0.0039 −0.0187 | 3.76 | 19.150 | 40 |
| 193 | O 2 | −0.0200 0.0000 0.0000 | 1.73 | 10.856 | 32 |
| 194 | O 2 | −0.0080 −0.0183 0.0000 | 1.46 | 10.377 | 31 |
| 195 | O 2 | −0.0060 −0.0039 −0.0187 | 1.66 | 12.543 | 37 |
| 196 | O 3 | −0.0200 0.0000 0.0000 | 3.49 | 15.818 | 36 |
| 197 | O 3 | −0.0080 −0.0183 0.0000 | 4.21 | 19.365 | 33 |
| 198 | O 3 | −0.0060 −0.0039 −0.0187 | 1.14 | 5.926 | 32 |
| 199 | O 4 | −0.0200 0.0000 0.0000 | 3.03 | 14.134 | 33 |
| 200 | O 4 | −0.0080 −0.0183 0.0000 | 2.70 | 13.233 | 33 |
| 201 | O 4 | −0.0060 −0.0039 −0.0187 | 2.15 | 10.284 | 35 |
| 202 | O 5 | −0.0200 0.0000 0.0000 | 2.66 | 12.361 | 34 |
| 203 | O 5 | −0.0080 −0.0183 0.0000 | 2.69 | 12.436 | 37 |
| 204 | O 5 | −0.0060 −0.0039 −0.0187 | 2.26 | 11.026 | 34 |
| 205 | O 6 | −0.0200 0.0000 0.0000 | 2.07 | 12.775 | 33 |
| 206 | O 6 | −0.0080 −0.0183 0.0000 | 2.02 | 12.819 | 39 |
| 207 | O 6 | −0.0060 −0.0039 −0.0187 | 1.58 | 6.400 | 35 |
| 208 | O 7 | −0.0200 0.0000 0.0000 | 2.10 | 9.808 | 32 |
| 209 | O 7 | −0.0080 −0.0183 0.0000 | 2.36 | 11.026 | 39 |
| 211 | O 8 | −0.0200 0.0000 0.0000 | 3.00 | 13.917 | 42 |
| 212 | O 8 | −0.0080 −0.0183 0.0000 | 3.04 | 13.915 | 40 |
| 213 | O 8 | −0.0060 −0.0039 −0.0187 | 1.02 | 6.253 | 33 |
| 214 | O 9 | −0.0200 0.0000 0.0000 | 2.64 | 15.327 | 33 |
| 215 | O 9 | −0.0080 −0.0183 0.0000 | 3.09 | 18.021 | 34 |
| 216 | O 9 | −0.0060 −0.0039 −0.0187 | 1.30 | 6.409 | 42 |
| 217 | O 10 | −0.0200 0.0000 0.0000 | 1.66 | 8.384 | 34 |
| 218 | O 10 | −0.0080 −0.0183 0.0000 | 1.49 | 7.951 | 33 |
| 219 | O 10 | −0.0060 −0.0039 −0.0187 | 4.02 | 20.053 | 33 |
| 220 | O 11 | −0.0200 0.0000 0.0000 | 2.50 | 11.809 | 31 |
| 221 | O 11 | −0.0080 −0.0183 0.0000 | 2.70 | 13.226 | 34 |
| 222 | O 11 | −0.0060 −0.0039 −0.0187 | 2.38 | 11.796 | 36 |
| 223 | O 12 | −0.0200 0.0000 0.0000 | 2.66 | 13.434 | 39 |
| 224 | O 12 | −0.0080 −0.0183 0.0000 | 2.70 | 13.508 | 32 |
| 225 | O 12 | −0.0060 −0.0039 −0.0187 | 3.65 | 17.935 | 32 |
| 226 | O 13 | −0.0200 0.0000 0.0000 | 2.00 | 9.253 | 33 |
| 227 | O 13 | −0.0080 −0.0183 0.0000 | 2.00 | 9.267 | 39 |
| 228 | O 13 | −0.0060 −0.0039 −0.0187 | 3.13 | 14.452 | 33 |
| 229 | O 14 | −0.0200 0.0000 0.0000 | 1.60 | 9.488 | 32 |
| 230 | O 14 | −0.0080 −0.0183 0.0000 | 1.62 | 9.567 | 31 |
| 231 | O 14 | −0.0060 −0.0039 −0.0187 | 1.54 | 10.878 | 33 |
| 232 | O 15 | −0.0200 0.0000 0.0000 | 3.62 | 16.711 | 39 |
| 233 | O 15 | −0.0080 −0.0183 0.0000 | 3.61 | 16.708 | 36 |
| 234 | O 15 | −0.0060 −0.0039 −0.0187 | 1.06 | 5.863 | 32 |
| 235 | O 16 | −0.0200 0.0000 0.0000 | 2.37 | 11.774 | 39 |
| 236 | O 16 | −0.0080 −0.0183 0.0000 | 2.36 | 11.769 | 35 |
| 237 | O 16 | −0.0060 −0.0039 −0.0187 | 2.50 | 11.686 | 36 |
| 238 | O 17 | −0.0200 0.0000 0.0000 | 2.64 | 12.298 | 35 |
| 239 | O 17 | −0.0080 −0.0183 0.0000 | 2.46 | 9.283 | 34 |
| 240 | O 17 | −0.0060 −0.0039 −0.0187 | 2.69 | 11.170 | 34 |
| 241 | O 18 | −0.0200 0.0000 0.0000 | 3.41 | 16.778 | 32 |
| 242 | O 18 | −0.0080 −0.0183 0.0000 | 2.68 | 12.726 | 33 |
| 243 | O 18 | −0.0060 −0.0039 −0.0187 | 1.57 | 7.211 | 37 |
| 245 | O 19 | −0.0080 −0.0183 0.0000 | 1.77 | 8.481 | 36 |
| 246 | O 19 | −0.0060 −0.0039 −0.0187 | 3.93 | 18.873 | 46 |
| 247 | O 20 | −0.0200 0.0000 0.0000 | 2.46 | 11.402 | 36 |
| 248 | O 20 | −0.0080 −0.0183 0.0000 | 3.07 | 14.724 | 33 |
| 249 | O 20 | −0.0060 −0.0039 −0.0187 | 1.03 | 6.363 | 38 |
| 250 | O 21 | −0.0200 0.0000 0.0000 | 3.09 | 17.971 | 33 |
| 251 | O 21 | −0.0080 −0.0183 0.0000 | 2.66 | 15.341 | 37 |
| 252 | O 21 | −0.0060 −0.0039 −0.0187 | 1.34 | 6.432 | 40 |
| 253 | O 22 | −0.0200 0.0000 0.0000 | 1.50 | 7.976 | 33 |
| 254 | O 22 | −0.0080 −0.0183 0.0000 | 1.66 | 8.398 | 36 |
| 255 | O 22 | −0.0060 −0.0039 −0.0187 | 4.05 | 20.067 | 36 |
| 256 | O 23 | −0.0200 0.0000 0.0000 | 2.70 | 13.207 | 33 |
| 257 | O 23 | −0.0080 −0.0183 0.0000 | 2.46 | 11.839 | 33 |
| 258 | O 23 | −0.0060 −0.0039 −0.0187 | 2.35 | 11.833 | 40 |
| 259 | O 24 | −0.0200 0.0000 0.0000 | 1.62 | 9.772 | 36 |
| 260 | O 24 | −0.0080 −0.0183 0.0000 | 2.97 | 15.200 | 35 |
| 261 | O 24 | −0.0060 −0.0039 −0.0187 | 3.88 | 20.930 | 32 |
| 262 | O 25 | −0.0200 0.0000 0.0000 | 2.02 | 9.791 | 34 |
| 263 | O 25 | −0.0080 −0.0183 0.0000 | 2.27 | 10.173 | 33 |
| 264 | O 25 | −0.0060 −0.0039 −0.0187 | 3.77 | 19.139 | 37 |
| 265 | O 26 | −0.0200 0.0000 0.0000 | 1.55 | 10.465 | 32 |
| 266 | O 26 | −0.0080 −0.0183 0.0000 | 1.78 | 10.811 | 33 |
| 267 | O 26 | −0.0060 −0.0039 −0.0187 | 1.69 | 12.504 | 38 |
| 268 | O 27 | −0.0200 0.0000 0.0000 | 4.22 | 19.293 | 34 |
| 269 | O 27 | −0.0080 −0.0183 0.0000 | 3.52 | 15.793 | 36 |
| 270 | O 27 | −0.0060 −0.0039 −0.0187 | 1.15 | 5.946 | 35 |
| 271 | O 28 | −0.0200 0.0000 0.0000 | 2.75 | 13.227 | 40 |
| 272 | O 28 | −0.0080 −0.0183 0.0000 | 3.06 | 14.110 | 37 |
| 273 | O 28 | −0.0060 −0.0039 −0.0187 | 2.18 | 10.275 | 34 |
| 274 | O 29 | −0.0200 0.0000 0.0000 | 2.42 | 9.365 | 33 |
| 275 | O 29 | −0.0080 −0.0183 0.0000 | 2.54 | 12.312 | 37 |
| 276 | O 29 | −0.0060 −0.0039 −0.0187 | 2.65 | 11.116 | 39 |
| 277 | O 30 | −0.0200 0.0000 0.0000 | 2.70 | 12.704 | 32 |
| 278 | O 30 | −0.0080 −0.0183 0.0000 | 3.44 | 16.812 | 43 |
| 279 | O 30 | −0.0060 −0.0039 −0.0187 | 1.61 | 7.234 | 32 |
| 280 | O 31 | −0.0200 0.0000 0.0000 | 2.37 | 11.113 | 33 |
| 281 | O 31 | −0.0080 −0.0183 0.0000 | 2.26 | 9.869 | 37 |
| 282 | O 31 | −0.0060 −0.0039 −0.0187 | 4.46 | 21.454 | 35 |
| 283 | O 32 | −0.0200 0.0000 0.0000 | 3.02 | 14.659 | 32 |
| 284 | O 32 | −0.0080 −0.0183 0.0000 | 2.43 | 11.343 | 31 |
| 285 | O 32 | −0.0060 −0.0039 −0.0187 | 0.96 | 6.360 | 33 |
| 286 | O 33 | −0.0200 0.0000 0.0000 | 2.49 | 14.451 | 37 |
| 287 | O 33 | −0.0080 −0.0183 0.0000 | 2.47 | 14.431 | 34 |
| 288 | O 33 | −0.0060 −0.0039 −0.0187 | 1.38 | 6.786 | 33 |
| 289 | O 34 | −0.0200 0.0000 0.0000 | 1.19 | 6.918 | 33 |
| 290 | O 34 | −0.0080 −0.0183 0.0000 | 1.19 | 6.916 | 33 |
| 291 | O 34 | −0.0060 −0.0039 −0.0187 | 3.88 | 18.621 | 31 |
| 292 | O 35 | −0.0200 0.0000 0.0000 | 2.16 | 12.909 | 31 |
| 293 | O 35 | −0.0080 −0.0183 0.0000 | 2.15 | 12.910 | 37 |
| 294 | O 35 | −0.0060 −0.0039 −0.0187 | 1.91 | 13.178 | 38 |
| 295 | O 36 | −0.0200 0.0000 0.0000 | 3.00 | 15.209 | 35 |
| 296 | O 36 | −0.0080 −0.0183 0.0000 | 1.54 | 9.551 | 33 |
| 297 | O 36 | −0.0060 −0.0039 −0.0187 | 3.84 | 20.947 | 36 |
| 298 | Cl 37 | −0.0200 0.0000 0.0000 | 1.60 | 7.953 | 34 |
| 299 | Cl 37 | −0.0080 −0.0183 0.0000 | 1.60 | 7.955 | 38 |
| 300 | Cl 37 | −0.0060 −0.0039 −0.0187 | 0.92 | 4.552 | 34 |
| 301 | Cl 38 | −0.0200 0.0000 0.0000 | 1.30 | 6.975 | 35 |
| 302 | Cl 38 | −0.0080 −0.0183 0.0000 | 1.31 | 6.944 | 35 |
| 303 | Cl 38 | −0.0060 −0.0039 −0.0187 | 0.70 | 4.118 | 34 |
| 304 | Cl 39 | −0.0200 0.0000 0.0000 | 1.31 | 6.953 | 34 |
| 305 | Cl 39 | −0.0080 −0.0183 0.0000 | 1.28 | 6.943 | 31 |
| 307 | V 40 | −0.0200 0.0000 0.0000 | 3.80 | 19.582 | 36 |
| 308 | V 40 | −0.0080 −0.0183 0.0000 | 3.81 | 19.645 | 32 |
| 309 | V 40 | −0.0060 −0.0039 −0.0187 | 4.32 | 20.942 | 38 |
| 310 | V 41 | −0.0200 0.0000 0.0000 | 3.89 | 18.676 | 36 |
| 312 | V 41 | −0.0060 −0.0039 −0.0187 | 4.26 | 16.370 | 36 |
| 313 | V 42 | −0.0200 0.0000 0.0000 | 3.62 | 17.860 | 38 |
| 314 | V 42 | −0.0080 −0.0183 0.0000 | 3.63 | 17.893 | 32 |
| 315 | V 42 | −0.0060 −0.0039 −0.0187 | 2.09 | 10.295 | 40 |
| 316 | V 43 | −0.0200 0.0000 0.0000 | 3.60 | 19.942 | 33 |
| 317 | V 43 | −0.0080 −0.0183 0.0000 | 3.69 | 19.880 | 35 |
| 318 | V 43 | −0.0060 −0.0039 −0.0187 | 2.56 | 15.879 | 36 |
| 319 | V 44 | −0.0200 0.0000 0.0000 | 3.85 | 17.964 | 35 |
| 320 | V 44 | −0.0080 −0.0183 0.0000 | 3.76 | 18.783 | 35 |
| 322 | V 45 | −0.0200 0.0000 0.0000 | 3.79 | 17.477 | 33 |
| 323 | V 45 | −0.0080 −0.0183 0.0000 | 3.43 | 15.961 | 36 |
| 324 | V 45 | −0.0060 −0.0039 −0.0187 | 3.46 | 13.829 | 37 |
| 325 | V 46 | −0.0200 0.0000 0.0000 | 4.58 | 22.064 | 35 |
| 326 | V 46 | −0.0080 −0.0183 0.0000 | 4.60 | 22.182 | 33 |
| 327 | V 46 | −0.0060 −0.0039 −0.0187 | 3.90 | 21.167 | 37 |
| 328 | V 47 | −0.0200 0.0000 0.0000 | 3.78 | 18.851 | 31 |
| 329 | V 47 | −0.0080 −0.0183 0.0000 | 3.85 | 18.016 | 33 |
| 330 | V 47 | −0.0060 −0.0039 −0.0187 | 2.82 | 12.725 | 33 |
| 331 | V 48 | −0.0200 0.0000 0.0000 | 3.46 | 16.090 | 32 |
| 332 | V 48 | −0.0080 −0.0183 0.0000 | 3.86 | 17.538 | 31 |
| 333 | V 48 | −0.0060 −0.0039 −0.0187 | 3.54 | 13.933 | 36 |
| 334 | Sn 49 | −0.0200 0.0000 0.0000 | 5.36 | 26.006 | 33 |
| 335 | Sn 49 | −0.0080 −0.0183 0.0000 | 5.17 | 26.273 | 31 |
| 336 | Sn 49 | −0.0060 −0.0039 −0.0187 | 3.69 | 18.853 | 32 |
| 337 | Sn 50 | −0.0200 0.0000 0.0000 | 2.12 | 10.430 | 41 |
| 338 | Sn 50 | −0.0080 −0.0183 0.0000 | 2.10 | 9.984 | 38 |
| 339 | Sn 50 | −0.0060 −0.0039 −0.0187 | 0.55 | 3.556 | 40 |
| 340 | Sn 51 | −0.0200 0.0000 0.0000 | 4.35 | 21.174 | 38 |
| 341 | Sn 51 | −0.0080 −0.0183 0.0000 | 4.34 | 21.175 | 34 |
| 342 | Sn 51 | −0.0060 −0.0039 −0.0187 | 3.41 | 16.787 | 34 |
| 343 | Sn 52 | −0.0200 0.0000 0.0000 | 4.77 | 23.466 | 35 |
| 345 | Sn 52 | −0.0060 −0.0039 −0.0187 | 4.73 | 25.512 | 32 |
| 346 | Sn 53 | −0.0200 0.0000 0.0000 | 1.85 | 9.769 | 34 |
| 347 | Sn 53 | −0.0080 −0.0183 0.0000 | 1.86 | 9.905 | 37 |
| 348 | Sn 53 | −0.0060 −0.0039 −0.0187 | 1.46 | 6.316 | 37 |
| 349 | Sn 54 | −0.0200 0.0000 0.0000 | 2.13 | 10.063 | 33 |
| 350 | Sn 54 | −0.0080 −0.0183 0.0000 | 2.17 | 10.343 | 37 |
| 351 | Sn 54 | −0.0060 −0.0039 −0.0187 | 0.61 | 3.531 | 32 |
| 352 | Sn 55 | −0.0200 0.0000 0.0000 | 4.50 | 23.238 | 32 |
| 353 | Sn 55 | −0.0080 −0.0183 0.0000 | 4.81 | 24.572 | 34 |
| 354 | Sn 55 | −0.0060 −0.0039 −0.0187 | 4.83 | 22.952 | 35 |
| 355 | Sn 56 | −0.0200 0.0000 0.0000 | 1.77 | 9.030 | 34 |
| 356 | Sn 56 | −0.0080 −0.0183 0.0000 | 1.76 | 9.020 | 34 |
| 357 | Sn 56 | −0.0060 −0.0039 −0.0187 | 1.18 | 4.697 | 36 |
| 358 | Sn 57 | −0.0200 0.0000 0.0000 | 3.99 | 20.764 | 36 |
| 359 | Sn 57 | −0.0080 −0.0183 0.0000 | 4.16 | 20.881 | 36 |
| 360 | Sn 57 | −0.0060 −0.0039 −0.0187 | 2.87 | 14.642 | 31 |
| 361 | Sn 58 | −0.0200 0.0000 0.0000 | 5.14 | 26.456 | 33 |
| 363 | Sn 58 | −0.0060 −0.0039 −0.0187 | 3.57 | 18.908 | 35 |
| 364 | Sn 59 | −0.0200 0.0000 0.0000 | 1.74 | 7.914 | 39 |
| 365 | Sn 59 | −0.0080 −0.0183 0.0000 | 1.71 | 7.765 | 31 |
| 367 | Sn 60 | −0.0200 0.0000 0.0000 | 4.75 | 24.153 | 33 |
| 368 | Sn 60 | −0.0080 −0.0183 0.0000 | 4.50 | 23.215 | 34 |
| 369 | Sn 60 | −0.0060 −0.0039 −0.0187 | 5.02 | 23.084 | 37 |
| 370 | Sn 61 | −0.0200 0.0000 0.0000 | 4.93 | 23.524 | 37 |
| 371 | Sn 61 | −0.0080 −0.0183 0.0000 | 4.87 | 23.630 | 32 |
| 372 | Sn 61 | −0.0060 −0.0039 −0.0187 | 4.90 | 25.590 | 40 |
| 373 | Sn 62 | −0.0200 0.0000 0.0000 | 1.89 | 9.994 | 34 |
| 374 | Sn 62 | −0.0080 −0.0183 0.0000 | 1.83 | 9.805 | 33 |
| 375 | Sn 62 | −0.0060 −0.0039 −0.0187 | 1.50 | 6.273 | 35 |
| 376 | Sn 63 | −0.0200 0.0000 0.0000 | 4.17 | 20.829 | 32 |
| 377 | Sn 63 | −0.0080 −0.0183 0.0000 | 4.00 | 20.782 | 32 |
| 378 | Sn 63 | −0.0060 −0.0039 −0.0187 | 2.87 | 14.643 | 34 |

## The run that the report quotes

```
DAV:  26    -0.858506687491E+03   -0.69316E-04   -0.24908E-04 61072   0.104E-01    0.523E-02
DAV:  27    -0.858506741762E+03   -0.54271E-04   -0.17161E-04 51784   0.794E-02    0.400E-02
DAV:  28    -0.858506748031E+03   -0.62688E-05   -0.10513E-04 53248   0.624E-02    0.254E-02
DAV:  29    -0.858506771543E+03   -0.23512E-04   -0.79494E-05 46664   0.617E-02    0.314E-02
DAV:  30    -0.858506777073E+03   -0.55301E-05   -0.46021E-05 45752   0.449E-02    0.170E-02
DAV:  31    -0.858506773287E+03    0.37857E-05   -0.20194E-05 42008   0.320E-02    0.926E-03
DAV:  32    -0.858506774746E+03   -0.14584E-05   -0.67473E-06 33664   0.233E-02
   1 F= -.85850677E+03 E0= -.85847799E+03  d E =-.575721E-01  mag=    15.0728
```

```
  FREE ENERGIE OF THE ION-ELECTRON SYSTEM (eV)
  ---------------------------------------------------
  free  energy   TOTEN  =      -858.50677475 eV

  energy  without entropy=     -858.44920260  energy(sigma->0) =     -858.47798867
 POSITION                                       TOTAL-FORCE (eV/Angst)
 -----------------------------------------------------------------------------------
      8.31017      7.28445      9.58993         0.006616      0.000179     -0.005923
      7.41256      6.74215      2.55599        -0.024006     -0.012766     -0.018147
      9.45312      8.00642      4.23791         0.017336      0.011517     -0.009195
      9.11064      7.73874      7.15136         0.011627      0.000576      0.001812
      8.65925      5.68086      0.41884         0.084197     -0.022458      0.045983
      8.66062      5.68438     12.05946        -0.014364      0.006884      0.013442
      5.84443      5.68523      0.85332        -0.010053      0.004341      0.004495
      6.39228      4.19429      3.25655        -0.003136      0.007437     -0.014709
      8.94452      9.64610     10.91543        -0.027137     -0.021641      0.012690
      6.75379      2.47875      5.72773        -0.000303     -0.007960      0.004969
      6.23201      2.21869      8.31190         0.004313     -0.002480     -0.006895
     10.43100      6.84215      2.11040         0.027399     -0.003381      0.010807
      3.23346      2.12600      9.63142         0.007645      0.000121      0.008036
      2.34831      1.54535      2.44689        -0.018468     -0.010445     -0.019736
      4.36121      2.86541      4.34091         0.011626      0.015271     -0.015230
      3.88407      2.55314      7.03592         0.000650      0.000322      0.006595
      3.58286      0.49735      0.37674        -0.004372      0.011733      0.017014
      6.97257      8.39047     12.01020         0.055125      0.017301     -0.055915
      0.66283      0.44263      0.75341         0.010888      0.000200      0.014449
      4.56601      6.82489      3.17760         0.004261     -0.003495     -0.021505
     12.40531      4.35919     10.91281        -0.021141     -0.014568      0.012443
      4.96321      5.21326      5.72749        -0.006995      0.004058      0.005475
      4.51662      4.83925      8.31180         0.000216      0.004468     -0.008165
      5.26554      1.68696      2.00174        -0.013975      0.007316     -0.008172
      9.98671      4.72254      9.59007         0.002966      0.009202     -0.010970
      9.12886      4.11782      2.55383         0.033702      0.012027     -0.063258
     11.10637      5.48134      4.23776         0.027717      0.008127     -0.014161
     10.72424      5.27436      7.15201         0.008147      0.012501      0.002438
      1.88180      3.09666      0.37795         0.043402     -0.002683      0.023261
     10.46560      3.05260     12.00859         0.012915      0.004507      0.003008
      7.53692      3.09121      0.85403         0.001326      0.003499      0.010851
      8.07318      1.47008      3.18029         0.006180      0.002364     -0.022059
     10.63611      6.97713     10.68267        -0.021017     -0.013682      0.005229
     11.70030      7.67380      5.60698        -0.006500     -0.005374      0.023142
     11.46980      7.52375      8.24953        -0.022708     -0.015240     -0.032160
      3.64514      4.16555      2.00142         0.157286     -0.041128      0.070865
      7.61642      4.99868      7.61266         0.000261      0.000389      0.000142
      5.87779      7.57615      7.52745        -0.005476     -0.003693     -0.005641
      9.28409      2.37478      7.52739        -0.005231     -0.004585     -0.004435
     11.30141      7.41333      3.87426        -0.015339      0.001709     -0.002859
      7.36106      4.83486      1.72840         0.099151      0.012881      0.002433
      9.84282      6.45786      8.61940         0.003925      0.000617      0.003753
      3.63044      2.38506      1.16271        -0.010150     -0.091694     -0.046392
     12.31887      6.26507      6.93930         0.004338     -0.000959      0.009033
      5.64878      7.44292      1.69052         0.023873      0.017519      0.021963
      3.85011      2.53033     11.61076         0.002942      0.043898     -0.041379
     10.65579      8.80523      6.93915         0.002276      0.005992      0.008915
      9.06651      2.21841      1.68792         0.008594      0.045603      0.037020
      8.78434      7.62686      1.21452         0.013734     -0.074867     -0.019116
      7.25783      2.92631     10.39915         0.009154      0.007963     -0.004040
      5.66528      3.71940      6.94613         0.005567      0.002880      0.003454
      8.82830      7.68390     11.53918         0.047479     -0.002551     -0.046541
      7.75515      6.92883      4.72582        -0.005589     -0.008288      0.008274
      5.57355      5.49681     10.39751         0.006850      0.002673     -0.004900
      6.21463      2.17471      3.74898        -0.005305     -0.005059      0.007333
      2.62637      1.72985      4.67988        -0.006864     -0.003524      0.012496
      7.86278      8.85860      8.40777        -0.007053      0.003928     -0.000750
     10.51289      5.01875      1.21549        -0.534934      0.088126      0.016879
     12.42602      8.15039     10.27395         0.014244      0.008910      0.028415
      4.46947      4.83991      3.74909         0.018835     -0.001892      0.060499
     10.56062      5.03669     11.53933         0.010400      0.002898     -0.008029
      9.43913      4.35663      4.72515        -0.015861     -0.008267     -0.009121
     11.25229      3.68333      8.40935        -0.001183     -0.007257      0.001795
 -----------------------------------------------------------------------------------
    total drift:                                0.010166      0.002620      0.001395
```

## Frequencies at the wave vectors that the supercell holds, in THz
